# A search for the whole electrode reaction for F2-1: TiSi3PbSe9

Its self-consistent runs, the preliminary ones and those for corrections included. Energies and band edges depend on the cutoff and k-points, and different programs and functionals share no zero
| Program | Functional | Cutoff (eV) | Cell | Å³/atom | k-points | Energy (eV) | Pressure (GPa) | Largest force (eV/Å) |
| --- | --- | --- | --- | --- | --- | --- | --- | --- |
| VASP | r2scan+rvv10 (spin) | 500 | Si4Se8 | 28.550 | 8 | −154.07810 |  | 0.0555 |
| VASP | r2scan+rvv10 | 600 | Si4Se8 | 26.765 | 6 | −154.13678 | 0.025 | 0.0063 |
| VASP | r2scan+rvv10 | 600 | Si4Se8 | 26.777 | 6 | −154.13682 | −0.002 | 0.0020 |
| VASP | r2scan+rvv10 | 600 | Si4Se8 | 26.777 | 24 | −154.15524 | 0.006 | 0.0140 |
| VASP | r2scan+rvv10 (spin) | 500 | Ti1Se2 | 23.178 | 12 | −47.06213 |  | 0.1038 |
| VASP | r2scan+rvv10 | 600 | Ti1Se2 | 22.081 | 24 | −47.12105 | −0.026 | 0.0028 |
| VASP | r2scan+rvv10 (spin) | 500 | Ti1Se2 | 22.081 | 50 | −47.12817 |  | 0.0395 |
| VASP | r2scan+rvv10 | 500 | Ti1Se2 | 22.081 | 50 | −47.12817 |  | 0.0394 |
| VASP | r2scan+rvv10 | 600 | Ti1Se2 | 22.081 | 202 | −47.13847 | 0.206 | 0.0522 |
| VASP | r2scan+rvv10 (spin) | 500 | Si4Pb8Se16 | 30.425 | 4 | −722.88004 |  | 0.0894 |
| VASP | r2scan+rvv10 | 600 | Si4Pb8Se16 | 28.580 | 4 | −723.08441 | 0.048 | 0.0083 |
| VASP | r2scan+rvv10 | 600 | Si4Pb8Se16 | 28.580 | 14 | −723.19399 | −0.008 | 0.0319 |
| VASP | r2scan+rvv10 (spin) | 500 | Si2Se4 | 31.674 | 8 | −76.92326 |  | 0.0597 |
| VASP | r2scan+rvv10 | 600 | Si2Se4 | 28.003 | 8 | −76.99636 | 0.027 | 0.0018 |
| VASP | r2scan+rvv10 | 600 | Si2Se4 | 28.027 | 8 | −76.99661 | 0.007 | 0.0023 |
| VASP | r2scan+rvv10 | 600 | Si2Se4 | 28.027 | 27 | −76.99295 | 0.039 | 0.0080 |
| VASP | r2scan+rvv10 (spin) | 500 | Li30Pb8 | 19.322 | 3 | −579.78256 |  | 0.0607 |
| VASP | r2scan+rvv10 | 600 | Li30Pb8 | 19.120 | 4 | −580.10909 | 0.016 | 0.0137 |
| VASP | r2scan+rvv10 | 600 | Li30Pb8 | 19.120 | 8 | −580.08056 | −0.078 | 0.0127 |
| VASP | r2scan+rvv10 (spin) | 500 | Li2Se1 | 17.959 | 10 | −26.54861 |  | 0.0000 |
| VASP | r2scan+rvv10 | 600 | Li2Se1 | 17.710 | 8 | −26.54874 | −0.004 | 0.0000 |
| VASP | r2scan+rvv10 | 600 | Li2Se1 | 17.710 | 20 | −26.55889 | −0.231 | 0.0000 |
| VASP | r2scan+rvv10 (spin) | 500 | Li30Si8 | 15.609 | 3 | −200.65384 |  | 0.0386 |
| VASP | r2scan+rvv10 | 600 | Li30Si8 | 15.679 | 4 | −200.87439 | 0.052 | 0.0097 |
| VASP | r2scan+rvv10 | 600 | Li30Si8 | 15.679 | 10 | −200.82317 | −0.058 | 0.0156 |
| VASP | r2scan+rvv10 (spin) | 500 | Ti20Si16 | 15.118 | 4 | −467.06467 |  | 0.1577 |
| VASP | r2scan+rvv10 | 600 | Ti20Si16 | 15.006 | 6 | −467.30257 | 0.060 | 0.0135 |
| VASP | r2scan+rvv10 (spin) | 500 | Ti20Si16 | 15.006 | 12 | −467.03592 |  | 0.0390 |
| VASP | r2scan+rvv10 | 500 | Ti20Si16 | 15.006 | 12 | −467.03593 |  | 0.0387 |
| VASP | r2scan+rvv10 | 600 | Ti20Si16 | 15.006 | 18 | −467.34270 | 0.056 | 0.0415 |
| VASP | r2scan+rvv10 (spin) | 500 | Li7Pb2 | 18.261 | 7 | −142.82864 |  | 0.0860 |
| VASP | r2scan+rvv10 | 600 | Li7Pb2 | 18.222 | 12 | −143.01987 | 0.020 | 0.0058 |
| VASP | r2scan+rvv10 | 600 | Li7Pb2 | 18.222 | 44 | −142.94911 | −0.069 | 0.0198 |
| VASP | r2scan+rvv10 (spin) | 500 | Li13Si5 | 14.375 | 7 | −101.19243 |  | 0.0582 |
| VASP | r2scan+rvv10 | 600 | Li13Si5 | 14.388 | 7 | −101.24287 | −0.031 | 0.0058 |
| VASP | r2scan+rvv10 | 600 | Li13Si5 | 14.388 | 27 | −101.35616 | −0.203 | 0.0351 |
| VASP | r2scan+rvv10 (spin) | 500 | Ti4Si4 | 14.847 | 16 | −100.87006 |  | 0.0762 |
| VASP | r2scan+rvv10 | 600 | Ti4Si4 | 14.667 | 20 | −100.92099 | 0.016 | 0.0098 |
| VASP | r2scan+rvv10 (spin) | 500 | Ti4Si4 | 14.667 | 45 | −100.85517 |  | 0.1475 |
| VASP | r2scan+rvv10 | 500 | Ti4Si4 | 14.667 | 45 | −100.85517 |  | 0.1538 |
| VASP | r2scan+rvv10 | 600 | Ti4Si4 | 14.667 | 84 | −100.91651 | −0.017 | 0.1266 |
